# A shear to the peak of the stress for S4: Sr2HSN

Its self-consistent runs. A gap that is reported also takes in k-points off these meshes
| Program | Functional | Cutoff (eV) | Cell | Å³/atom | k-points | Energy (eV) | Band edges on its mesh (eV) | Pressure (GPa) | Largest force (eV/Å) |
| --- | --- | --- | --- | --- | --- | --- | --- | --- | --- |
| Our DFT code | r2scan+rvv10 | 500 | Sr4N2H2S2 | 19.283 | 30 | −16840.87383 | 6.2535 9.1291 | −0.210 | 0.0005 |
| Our DFT code | r2scan+rvv10 | 500 | Sr4N2H2S2 | 19.476 | 30 | −16840.86322 | 6.1528 9.0593 | −0.685 | 0.0005 |
| Our DFT code | r2scan+rvv10 | 500 | Sr4N2H2S2 | 19.476 | 30 | −16840.86408 | 6.1450 9.0332 | −0.784 | 0.0020 |
| Our DFT code | r2scan+rvv10 | 500 | Sr4N2H2S2 | 19.476 | 30 | −16840.86840 | 6.1720 9.0336 | −0.754 | 0.0002 |
| Our DFT code | r2scan+rvv10 | 500 | Sr4N2H2S2 | 19.199 | 30 | −16840.87541 | 6.3068 9.1581 | 0.014 | 0.0017 |
| Our DFT code | r2scan+rvv10 | 500 | Sr4N2H2S2 | 19.204 | 30 | −16840.87542 | 6.3037 9.1561 | 0.000 | 0.0005 |
| Our DFT code | r2scan+rvv10 | 500 | Sr4N2H2S2 | 18.965 | 30 | −16840.81999 | 6.4699 9.2373 | 0.647 | 0.0009 |
| Our DFT code | r2scan+rvv10 | 500 | Sr4N2H2S2 | 19.214 | 30 | −16840.83794 | 6.3064 9.1532 | −0.052 | 0.0015 |
| Our DFT code | r2scan+rvv10 | 500 | Sr4N2H2S2 | 19.196 | 30 | −16840.83793 | 6.3158 9.1610 | −0.002 | 0.0017 |
| Our DFT code | r2scan+rvv10 | 500 | Sr4N2H2S2 | 19.184 | 30 | −16840.71951 | 6.3492 9.1652 | −0.048 | 0.0011 |
| Our DFT code | r2scan+rvv10 | 500 | Sr4N2H2S2 | 19.166 | 30 | −16840.72028 | 6.3525 9.1772 | 0.005 | 0.0019 |
| Our DFT code | r2scan+rvv10 | 500 | Sr4N2H2S2 | 19.136 | 30 | −16840.53545 | 6.3955 9.1716 | 0.132 | 0.0018 |
| Our DFT code | r2scan+rvv10 | 500 | Sr4N2H2S2 | 19.183 | 30 | −16840.53638 | 6.3704 9.1508 | −0.003 | 0.0011 |
| Our DFT code | r2scan+rvv10 | 500 | Sr4N2H2S2 | 19.200 | 30 | −16840.32096 | 6.4346 9.1263 | −0.380 | 0.0042 |
| Our DFT code | r2scan+rvv10 | 500 | Sr4N2H2S2 | 19.054 | 30 | −16840.32048 | 6.5047 9.1808 | −0.029 | 0.0077 |
| Our DFT code | r2scan+rvv10 | 500 | Sr4N2H2S2 | 19.040 | 30 | −16840.31893 | 6.5132 9.1823 | 0.008 | 0.0130 |
| Our DFT code | r2scan+rvv10 | 500 | Sr4N2H2S2 | 18.893 | 30 | −16840.03814 | 6.7126 9.2375 | −0.161 | 0.0056 |
| Our DFT code | r2scan+rvv10 | 500 | Sr4N2H2S2 | 18.838 | 30 | −16840.04499 | 6.7348 9.2788 | −0.010 | 0.0038 |
| Our DFT code | r2scan+rvv10 | 500 | Sr4N2H2S2 | 18.834 | 30 | −16840.04640 | 6.7361 9.2844 | −0.001 | 0.0067 |
| Our DFT code | r2scan+rvv10 | 500 | Sr4N2H2S2 | 18.621 | 30 | −16839.83831 | 6.9887 9.4324 | 0.339 | 0.0056 |
| Our DFT code | r2scan+rvv10 | 500 | Sr4N2H2S2 | 18.703 | 30 | −16839.95179 | 6.9136 9.4367 | 0.449 | 0.0065 |
| Our DFT code | r2scan+rvv10 | 500 | Sr4N2H2S2 | 18.928 | 30 | −16839.98429 | 6.7731 9.3396 | 0.188 | 0.0023 |
| Our DFT code | r2scan+rvv10 | 500 | Sr4N2H2S2 | 19.026 | 30 | −16839.98788 | 6.7176 9.2944 | 0.001 | 0.0053 |
| Our DFT code | r2scan+rvv10 | 500 | Sr4N2H2S2 | 19.027 | 30 | −16839.98794 | 6.7174 9.2943 | −0.002 | 0.0045 |
| Our DFT code | r2scan+rvv10 | 500 | Sr4N2H2S2 | 18.937 | 30 | −16840.18913 | 6.6109 9.2291 | 0.026 | 0.0065 |
| Our DFT code | r2scan+rvv10 | 500 | Sr4N2H2S2 | 18.947 | 30 | −16840.18916 | 6.6069 9.2244 | −0.001 | 0.0055 |
| Our DFT code | r2scan+rvv10 | 500 | Sr4N2H2S2 | 18.728 | 30 | −16839.94690 | 6.9008 9.3488 | 0.185 | 0.0022 |
| Our DFT code | r2scan+rvv10 | 500 | Sr4N2H2S2 | 18.771 | 30 | −16840.00156 | 6.8635 9.3751 | 0.233 | 0.0039 |
| Our DFT code | r2scan+rvv10 | 500 | Sr4N2H2S2 | 18.892 | 30 | −16840.02154 | 6.7860 9.3382 | 0.126 | 0.0089 |
| Our DFT code | r2scan+rvv10 | 500 | Sr4N2H2S2 | 18.948 | 30 | −16840.02361 | 6.7552 9.3134 | 0.004 | 0.0048 |
| Our DFT code | r2scan+rvv10 | 500 | Sr4N2H2S2 | 18.952 | 30 | −16840.02331 | 6.7535 9.3108 | −0.009 | 0.0035 |
| Our DFT code | r2scan+rvv10 | 500 | Sr4N2H2S2 | 18.949 | 30 | −16840.02333 | 6.7550 9.3124 | 0.000 | 0.0026 |
| Our DFT code | r2scan+rvv10 | 500 | Sr4N2H2S2 | 18.890 | 30 | −16840.11900 | 6.6638 9.2534 | 0.018 | 0.0059 |
| Our DFT code | r2scan+rvv10 | 500 | Sr4N2H2S2 | 18.897 | 30 | −16840.11914 | 6.6614 9.2496 | −0.006 | 0.0115 |
| Our DFT code | r2scan+rvv10 | 500 | Sr4N2H2S2 | 18.776 | 30 | −16840.00108 | 6.8578 9.3082 | 0.147 | 0.0048 |
| Our DFT code | r2scan+rvv10 | 500 | Sr4N2H2S2 | 18.811 | 30 | −16840.03187 | 6.8299 9.3269 | 0.145 | 0.0086 |
| Our DFT code | r2scan+rvv10 | 500 | Sr4N2H2S2 | 18.887 | 30 | −16840.04515 | 6.7816 9.3125 | 0.073 | 0.0080 |
| Our DFT code | r2scan+rvv10 | 500 | Sr4N2H2S2 | 18.921 | 30 | −16840.04681 | 6.7625 9.2979 | 0.004 | 0.0041 |
| Our DFT code | r2scan+rvv10 | 500 | Sr4N2H2S2 | 18.924 | 30 | −16840.04654 | 6.7615 9.2959 | −0.008 | 0.0099 |
| Our DFT code | r2scan+rvv10 | 500 | Sr4N2H2S2 | 18.922 | 30 | −16840.04659 | 6.7627 9.2974 | 0.001 | 0.0017 |
